# Phonons of K2TeBr6 in DFT: KEr3Te3Br18Cl4

Calculated with VASP (r²SCAN+rVV10) and phonopy.

## The displacements

| Run | Atom | Displacement (Å) | Energy above the undisplaced cell (meV) | Restoring force over displacement (eV/Å²) | Electronic steps |
| --- | --- | --- | --- | --- | --- |
| 1 | K 1 | −0.0138 −0.0145 0.0000 | 0.17 | 1.172 | 11 |
| 2 | K 1 | −0.0138 0.0145 0.0000 | 0.38 | 1.695 | 11 |
| 3 | K 1 | 0.0114 0.0000 −0.0165 | 0.27 | 1.183 | 11 |
| 4 | Br 9 | −0.0138 −0.0145 0.0000 | 0.25 | 1.401 | 11 |
| 5 | Br 9 | −0.0138 0.0145 0.0000 | 0.37 | 1.951 | 11 |
| 6 | Br 9 | 0.0114 0.0000 −0.0165 | 1.21 | 5.607 | 11 |
| 7 | Br 13 | −0.0138 −0.0145 0.0000 | 0.45 | 1.664 | 11 |
| 8 | Br 13 | −0.0138 0.0145 0.0000 | 1.16 | 5.720 | 11 |
| 9 | Br 13 | 0.0114 0.0000 −0.0165 | 0.25 | 1.729 | 11 |
| 10 | Br 17 | −0.0138 −0.0145 0.0000 | 1.24 | 5.784 | 11 |
| 11 | Br 17 | −0.0138 0.0145 0.0000 | 0.36 | 1.728 | 11 |
| 12 | Br 17 | 0.0114 0.0000 −0.0165 | 0.38 | 2.030 | 11 |
| 13 | Te 33 | −0.0138 −0.0145 0.0000 | 2.21 | 11.054 | 11 |
| 14 | Te 33 | −0.0138 0.0145 0.0000 | 2.19 | 10.947 | 11 |
| 15 | Te 33 | 0.0114 0.0000 −0.0165 | 2.26 | 11.295 | 11 |
| 16 | K 1 | 0.0138 0.0145 −0.0000 | 0.29 | 1.086 | 18 |
| 17 | K 1 | 0.0138 −0.0145 −0.0000 | 0.29 | 1.694 | 11 |
| 18 | K 1 | −0.0114 0.0000 0.0165 | 0.19 | 1.163 | 11 |
| 19 | Br 9 | 0.0138 0.0145 −0.0000 | 0.30 | 1.378 | 11 |
| 20 | Br 9 | 0.0138 −0.0145 −0.0000 | 0.41 | 1.967 | 11 |
| 21 | Br 9 | −0.0114 0.0000 0.0165 | 0.97 | 5.270 | 11 |
| 22 | Br 13 | 0.0138 0.0145 −0.0000 | 0.21 | 1.655 | 11 |
| 23 | Br 13 | 0.0138 −0.0145 −0.0000 | 1.05 | 5.382 | 11 |
| 24 | Br 13 | −0.0114 0.0000 0.0165 | 0.44 | 1.753 | 11 |
| 25 | Br 17 | 0.0138 0.0145 −0.0000 | 1.00 | 5.462 | 11 |
| 26 | Br 17 | 0.0138 −0.0145 −0.0000 | 0.34 | 1.751 | 13 |
| 27 | Br 17 | −0.0114 0.0000 0.0165 | 0.43 | 2.038 | 13 |
| 28 | Te 33 | 0.0138 0.0145 −0.0000 | 2.21 | 11.056 | 11 |
| 29 | Te 33 | 0.0138 −0.0145 −0.0000 | 2.19 | 10.942 | 11 |
| 30 | Te 33 | −0.0114 0.0000 0.0165 | 2.26 | 11.291 | 11 |

## The run that the report quotes

```
DAV:   5    -0.521569433669E+03   -0.16312E-02   -0.21139E-02  4160   0.333E-01    0.551E-01
DAV:   6    -0.521569703315E+03   -0.26965E-03   -0.10208E-03  3848   0.106E-01    0.517E-01
DAV:   7    -0.521570052393E+03   -0.34908E-03   -0.79069E-04  2976   0.884E-02    0.639E-01
DAV:   8    -0.521570048673E+03    0.37196E-05   -0.14487E-04  4256   0.431E-02    0.407E-01
DAV:   9    -0.521570044883E+03    0.37901E-05   -0.63154E-05  3352   0.250E-02    0.696E-02
DAV:  10    -0.521570052510E+03   -0.76272E-05   -0.39170E-05  3528   0.162E-02    0.158E-02
DAV:  11    -0.521570052058E+03    0.45267E-06   -0.13033E-06  1928   0.562E-03
   1 F= -.52157005E+03 E0= -.52157005E+03  d E =-.466315E-11
```

```
  FREE ENERGIE OF THE ION-ELECTRON SYSTEM (eV)
  ---------------------------------------------------
  free  energy   TOTEN  =      -521.57005206 eV

  energy  without entropy=     -521.57005206  energy(sigma->0) =     -521.57005206
 POSITION                                       TOTAL-FORCE (eV/Angst)
 -----------------------------------------------------------------------------------
     -7.21745      4.43169     -2.61216         0.009664     -0.001536     -0.000894
     -7.21745     -3.26592     -2.61216        -0.003198     -0.004228      0.005194
     -0.24952      3.26592     -7.89960        -0.001751      0.002745      0.000596
     -0.24952     -4.43169     -7.89960         0.011102      0.005286     -0.005180
      3.77159     -0.58289     -7.86831        -0.005181     -0.005346      0.001854
     -3.58967     -0.58289     -7.86817        -0.002314      0.005880      0.002905
     -3.87730      0.58289     -2.64359        -0.000930     -0.001199     -0.001659
    -11.23856      0.58289     -2.64345        -0.003918     -0.012302     -0.002561
     -7.97072     -0.04475     -2.60074        -0.003368      0.000911      0.006049
     -0.60946     -0.04475     -2.60087        -0.003403     -0.002320      0.005743
     -6.85751      0.04475     -7.91088        -0.000186     -0.001948     -0.005344
      0.50375      0.04475     -7.91102        -0.000149      0.001231     -0.005025
     -2.34886      1.56695    -10.14129         0.022372     -0.007255     -0.015296
      5.01240      1.56695    -10.14142         0.005906      0.003165     -0.002211
    -12.47938     -1.56695     -0.37034        -0.006107     -0.002451      0.001904
     -5.11812     -1.56695     -0.37047         0.010344     -0.012767     -0.011263
     -1.56614      5.36341    -10.06891         0.031258      0.015409     -0.011616
     -1.56614     -2.33420    -10.06891         0.001718      0.003762      0.000867
     -5.90083      2.33420     -0.44285        -0.006578     -0.003219     -0.001368
     -5.90083     -5.36341     -0.44285         0.022486      0.008009     -0.014057
     -4.34295      3.89355     -7.85675         0.018828      0.001614     -0.063740
     -4.34295     -3.80406     -7.85675        -0.002246      0.000341      0.006862
     -3.12402      3.80406     -2.65501         0.000948     -0.000005     -0.004201
     -3.12402     -3.89355     -2.65501         0.023170      0.001186     -0.081294
     -5.19391      6.18301     -4.81289         0.003021     -0.002188      0.003193
     -5.19391     -1.51460     -4.81289         0.006615     -0.004942      0.001073
     -2.27306      1.51460     -5.69887        -0.001727      0.002106     -0.001185
     -2.27306     -6.18301     -5.69887        -0.005250      0.004811      0.000981
     -5.97663      2.28186     -4.88527         0.004213     -0.004794     -0.000387
     -5.97663     -5.41575     -4.88527         0.007336     -0.000674     -0.001710
     -1.49034      5.41575     -5.62649        -0.004750      0.004887      0.002380
     -1.49034     -2.28186     -5.62649        -0.007796      0.000838      0.003763
     -3.66927     -3.84881     -0.01639        -0.123903      0.003427      0.188973
     -3.68063      3.84881      0.00007         0.004384      0.001000     -0.002064
     -7.41412     -0.00000     -5.25581        -0.000309      0.000306     -0.000627
     -0.05286      0.00000     -5.25595        -0.000302      0.000260     -0.000655
 -----------------------------------------------------------------------------------
    total drift:                               -0.000032      0.000088     -0.000801
```

## Frequencies at the wave vectors that the supercell holds, in THz

(0.500, 0.500, 0.500): 0.75 0.75 0.87 0.87 0.94 0.94 1.07 1.07 1.21 1.21 1.42 1.42 1.60 1.60 1.79 1.79 2.05 2.05 2.13 2.13 2.34 2.34 2.36 2.36 2.48 2.48 2.50 2.50 2.68 2.68 2.87 2.87 2.90 2.90 3.09 3.09 3.16 3.16 3.60 3.60 3.75 3.75 4.49 4.49 4.55 4.55 5.08 5.08 5.75 5.75 5.84 5.84 5.96 5.96

Further known sources of error: the phonons' missing dipole–dipole term.
